# A search for hops corrected by DFT for S4: Ba5Mg4Br18

Its self-consistent runs
| Program | Functional | Cutoff (eV) | Cell | Å³/atom | k-points | Energy (eV) | Pressure (GPa) | Largest force (eV/Å) |
| --- | --- | --- | --- | --- | --- | --- | --- | --- |
| VASP | r2scan+rvv10 (charge -2) | 600 | Ba10Mg7Br36 | 30.978 | 1 | −877.50501 | 1.437 | 3.4739 |
| VASP | r2scan+rvv10 (charge -2) | 600 | Ba10Mg7Br36 | 30.978 | 1 | −878.33576 | 1.380 | 2.1006 |
| VASP | r2scan+rvv10 (charge -2) | 600 | Ba10Mg7Br36 | 30.978 | 1 | −878.76047 | 1.414 | 1.4831 |
| VASP | r2scan+rvv10 (charge -2) | 600 | Ba10Mg7Br36 | 30.978 | 1 | −879.04373 | 1.456 | 0.8101 |
| VASP | r2scan+rvv10 (charge -2) | 600 | Ba10Mg7Br36 | 30.978 | 1 | −879.17976 | 1.471 | 0.6805 |
| VASP | r2scan+rvv10 (charge -2) | 600 | Ba10Mg7Br36 | 30.978 | 1 | −879.30264 | 1.473 | 0.3888 |
| VASP | r2scan+rvv10 (charge -2) | 600 | Ba10Mg7Br36 | 30.978 | 1 | −879.37095 | 1.485 | 0.1862 |
| VASP | r2scan+rvv10 (charge -2) | 600 | Ba10Mg7Br36 | 30.978 | 1 | −879.39283 | 1.488 | 0.0711 |
| VASP | r2scan+rvv10 (charge -2) | 600 | Ba10Mg7Br36 | 30.978 | 1 | −877.35899 | 1.681 | 3.2237 |
| VASP | r2scan+rvv10 (charge -2) | 600 | Ba10Mg7Br36 | 30.978 | 1 | −878.33140 | 1.570 | 1.7666 |
| VASP | r2scan+rvv10 (charge -2) | 600 | Ba10Mg7Br36 | 30.978 | 1 | −878.75207 | 1.593 | 1.2071 |
| VASP | r2scan+rvv10 (charge -2) | 600 | Ba10Mg7Br36 | 30.978 | 1 | −878.94742 | 1.541 | 0.8354 |
| VASP | r2scan+rvv10 (charge -2) | 600 | Ba10Mg7Br36 | 30.978 | 1 | −879.10194 | 1.544 | 0.4271 |
| VASP | r2scan+rvv10 (charge -2) | 600 | Ba10Mg7Br36 | 30.978 | 1 | −879.17517 | 1.512 | 0.2681 |
| VASP | r2scan+rvv10 (charge -2) | 600 | Ba10Mg7Br36 | 30.978 | 1 | −879.20753 | 1.532 | 0.1984 |
| VASP | r2scan+rvv10 (charge -2) | 600 | Ba10Mg7Br36 | 30.978 | 1 | −876.53396 | 1.658 | 2.5427 |
| VASP | r2scan+rvv10 (charge -2) | 600 | Ba10Mg7Br36 | 30.978 | 1 | −877.38394 | 1.576 | 1.4466 |
| VASP | r2scan+rvv10 (charge -2) | 600 | Ba10Mg7Br36 | 30.978 | 1 | −877.79380 | 1.656 | 1.1622 |
| VASP | r2scan+rvv10 (charge -2) | 600 | Ba10Mg7Br36 | 30.978 | 1 | −878.08554 | 1.658 | 0.7560 |
| VASP | r2scan+rvv10 (charge -2) | 600 | Ba10Mg7Br36 | 30.978 | 1 | −878.26831 | 1.761 | 0.4751 |
| VASP | r2scan+rvv10 (charge -2) | 600 | Ba10Mg7Br36 | 30.978 | 1 | −878.28014 | 1.761 | 0.4859 |
| VASP | r2scan+rvv10 (charge -2) | 600 | Ba10Mg7Br36 | 30.978 | 1 | −878.31881 | 1.702 | 0.2944 |
| VASP | r2scan+rvv10 (charge -2) | 600 | Ba10Mg7Br36 | 30.978 | 1 | −878.38376 | 1.716 | 0.3880 |
| VASP | r2scan+rvv10 (charge -2) | 600 | Ba10Mg7Br36 | 30.978 | 1 | −878.29584 | 1.730 | 0.4549 |
| VASP | r2scan+rvv10 (charge -2) | 600 | Ba10Mg7Br36 | 30.978 | 1 | −878.32115 | 1.734 | 0.3820 |
| VASP | r2scan+rvv10 (charge -2) | 600 | Ba10Mg7Br36 | 30.978 | 1 | −878.35514 | 1.739 | 0.2914 |
| VASP | r2scan+rvv10 (charge -2) | 600 | Ba10Mg7Br36 | 30.978 | 1 | −876.44394 | 1.678 | 2.7901 |
| VASP | r2scan+rvv10 (charge -2) | 600 | Ba10Mg7Br36 | 30.978 | 1 | −877.22031 | 1.612 | 1.7653 |
| VASP | r2scan+rvv10 (charge -2) | 600 | Ba10Mg7Br36 | 30.978 | 1 | −877.68908 | 1.656 | 1.3481 |
| VASP | r2scan+rvv10 (charge -2) | 600 | Ba10Mg7Br36 | 30.978 | 1 | −877.95607 | 1.648 | 0.9789 |
| VASP | r2scan+rvv10 (charge -2) | 600 | Ba10Mg7Br36 | 30.978 | 1 | −878.20149 | 1.740 | 0.6321 |
| VASP | r2scan+rvv10 (charge -2) | 600 | Ba10Mg7Br36 | 30.978 | 1 | −878.23869 | 1.782 | 0.5690 |
| VASP | r2scan+rvv10 (charge -2) | 600 | Ba10Mg7Br36 | 30.978 | 1 | −878.28502 | 1.758 | 0.3402 |
| VASP | r2scan+rvv10 (charge -2) | 600 | Ba10Mg7Br36 | 30.978 | 1 | −878.29653 | 1.747 | 0.4629 |
| VASP | r2scan+rvv10 (charge -2) | 600 | Ba10Mg7Br36 | 30.978 | 1 | −878.35120 | 1.749 | 0.1781 |
| VASP | r2scan+rvv10 (charge -2) | 600 | Ba10Mg7Br36 | 30.978 | 1 | −878.35361 | 1.725 | 0.2153 |
| VASP | r2scan+rvv10 (charge -2) | 600 | Ba10Mg7Br36 | 30.978 | 1 | −878.37576 | 1.734 | 0.0704 |
